# A search for the whole electrode reaction for S17: YMnCNO3

Its self-consistent runs, the preliminary ones and those for corrections included. Energies and band edges depend on the cutoff and k-points, and different programs and functionals share no zero
| Program | Functional | Cutoff (eV) | Cell | Å³/atom | k-points | Energy (eV) | Pressure (GPa) | Largest force (eV/Å) |
| --- | --- | --- | --- | --- | --- | --- | --- | --- |
| VASP | r2scan+rvv10 (spin) | 500 | N4 | 22.291 | 15 | −36.05273 |  | 0.8849 |
| VASP | r2scan+rvv10 | 600 | N4 | 20.298 | 9 | −36.10098 | 0.019 | 0.0264 |
| VASP | r2scan+rvv10 | 600 | N4 | 20.020 | 9 | −36.10134 | 0.048 | 0.0305 |
| VASP | r2scan+rvv10 | 600 | N4 | 20.020 | 39 | −36.10165 | −0.016 | 0.0299 |
| VASP | r2scan+rvv10 (spin) | 500 | Y2Mn2O6 | 12.485 | 10 | −137.46508 |  | 0.0338 |
| VASP | r2scan+rvv10 (spin) | 600 | Y2Mn2O6 | 12.420 | 14 | −137.48269 | 0.006 | 0.0021 |
| VASP | r2scan+rvv10 (spin) | 500 | Y2Mn2O6 | 12.420 | 20 | −137.47040 |  | 0.0016 |
| VASP | r2scan+rvv10 (spin) | 500 | Y2Mn2O6 | 12.420 | 20 | −137.46937 |  | 0.0035 |
| VASP | r2scan+rvv10 (spin) | 500 | Y4Mn4O12 | 12.420 | 26 | −275.03192 |  | 0.0662 |
| VASP | r2scan+rvv10 (spin) | 600 | Y4Mn4O12 | 12.420 | 24 | −275.06579 | −1.036 | 0.0686 |
| VASP | r2scan+rvv10 (spin) | 500 | Mn16O24 | 10.415 | 4 | −453.12808 |  | 4.1524 |
| VASP | r2scan+rvv10 (spin) | 600 | Mn16O24 | 10.373 | 4 | −480.54114 | −0.032 | 0.0268 |
| VASP | r2scan+rvv10 (spin) | 500 | Mn16O24 | 10.373 | 7 | −478.94513 |  | 0.3859 |
| VASP | r2scan+rvv10 (spin) | 500 | Mn16O24 | 10.373 | 7 | −480.37060 |  | 0.0351 |
| VASP | r2scan+rvv10 (spin) | 500 | Mn16O24 | 10.373 | 14 | −479.34909 |  | 0.3764 |
| VASP | r2scan+rvv10 (spin) | 600 | Mn16O24 | 10.336 | 10 | −479.96024 | 0.020 | 0.0298 |
| VASP | r2scan+rvv10 (spin) | 600 | Mn16O24 | 10.373 | 11 | −480.52869 | −0.057 | 0.0256 |
| VASP | r2scan+rvv10 (spin) | 600 | Mn16O24 | 10.336 | 21 | −479.96026 | 0.036 | 0.0289 |
| VASP | r2scan+rvv10 (spin) | 500 | Y12C6O30 | 12.148 | 4 | −623.73055 |  | 0.2732 |
| VASP | r2scan+rvv10 | 600 | Y12C6O30 | 12.010 | 4 | −623.84258 | 0.033 | 0.0328 |
| VASP | r2scan+rvv10 | 600 | Y12C6O30 | 12.010 | 14 | −623.84400 | 0.036 | 0.0332 |
| VASP | r2scan+rvv10 (spin) | 500 | Y4C2N4O4 | 13.938 | 10 | −193.19170 |  | 0.2455 |
| VASP | r2scan+rvv10 | 600 | Y4C2N4O4 | 13.799 | 5 | −193.21413 | 0.102 | 0.0046 |
| VASP | r2scan+rvv10 | 600 | Y4C2N4O4 | 13.799 | 20 | −193.21730 | 0.094 | 0.0064 |
| VASP | r2scan+rvv10 (spin) | 500 | C3Li4 | 9.617 | 24 | −46.45957 |  | 0.2108 |
| VASP | r2scan+rvv10 | 600 | C3Li4 | 9.740 | 20 | −46.55154 | −0.030 | 0.0244 |
| VASP | r2scan+rvv10 | 600 | C3Li4 | 9.740 | 93 | −46.55101 | −0.198 | 0.0260 |
| VASP | r2scan+rvv10 (spin) | 500 | Mn4C2 | 10.149 | 24 | −84.42421 |  | 0.2616 |
| VASP | r2scan+rvv10 (spin) | 600 | Mn4C2 | 10.411 | 35 | −84.58687 | −0.053 | 0.0044 |
| VASP | r2scan+rvv10 | 500 | Mn4C2 | 10.411 | 81 | −81.20097 |  | 0.3371 |
| VASP | r2scan+rvv10 (spin) | 500 | Mn4C2 | 10.411 | 81 | −84.51284 |  | 0.0444 |
| VASP | r2scan+rvv10 (spin) | 500 | Mn4C2 | 10.411 | 81 | −83.64493 |  | 0.3604 |
| VASP | r2scan+rvv10 (spin) | 500 | Mn4C2 | 10.411 | 81 | −83.50647 |  | 0.1981 |
| VASP | r2scan+rvv10 (spin) | 500 | Mn4C2 | 10.411 | 81 | −83.96101 |  | 0.2480 |
| VASP | r2scan+rvv10 (spin) | 500 | Mn8C4 | 10.411 | 45 | −167.84786 |  | 0.5031 |
| VASP | r2scan+rvv10 (spin) | 500 | Mn8C4 | 10.411 | 65 | −167.56920 |  | 0.4540 |
| VASP | r2scan+rvv10 (spin) | 500 | Mn4C2 | 10.411 | 88 | −84.51119 |  | 0.0412 |
| VASP | r2scan+rvv10 (spin) | 500 | Mn8C4 | 10.411 | 65 | −167.23308 |  | 0.2693 |
| VASP | r2scan+rvv10 (spin) | 500 | Mn8C4 | 10.411 | 46 | −167.84204 |  | 0.3621 |
| VASP | r2scan+rvv10 (spin) | 500 | Mn4C2 | 10.411 | 91 | −84.50829 |  | 0.0471 |
| VASP | r2scan+rvv10 (spin) | 500 | Mn4C2 | 11.880 | 69 | −83.96888 |  | 0.3470 |
| VASP | r2scan+rvv10 (spin) | 500 | Mn4C2 | 11.880 | 69 | −83.72279 |  | 0.2730 |
| VASP | r2scan+rvv10 (spin) | 500 | Mn4C2 | 11.880 | 69 | −83.49395 |  | 0.2267 |
| VASP | r2scan+rvv10 (spin) | 600 | Mn4C2 | 10.411 | 140 | −84.57480 | −0.154 | 0.0419 |
| VASP | r2scan+rvv10 (spin) | 500 | Li2O1 | 7.961 | 16 | −19.90133 |  | 0.0000 |
| VASP | r2scan+rvv10 | 600 | Li2O1 | 7.968 | 10 | −19.90801 | 0.002 | 0.0000 |
| VASP | r2scan+rvv10 | 600 | Li2O1 | 7.968 | 35 | −19.90823 | 0.003 | 0.0000 |
| VASP | r2scan+rvv10 (spin) | 500 | Y1N1 | 14.771 | 16 | −33.11920 |  | 0.0000 |
| VASP | r2scan+rvv10 | 600 | Y1N1 | 14.582 | 16 | −33.12254 | 0.204 | 0.0000 |
| VASP | r2scan+rvv10 | 600 | Y1N1 | 14.582 | 72 | −33.12867 | 0.083 | 0.0000 |
| VASP | r2scan+rvv10 | 600 | Y1N1 | 14.582 | 35 | −33.12814 | 0.101 | 0.0000 |
